# A search for the first reaction for F1-1: Rb3Li2Tl2Ag2Sb9O27

Its self-consistent runs, the preliminary ones and those for corrections included. Energies and band edges depend on the cutoff and k-points, and different programs and functionals share no zero
| Program | Functional | Cutoff (eV) | Cell | Å³/atom | k-points | Energy (eV) | Pressure (GPa) | Largest force (eV/Å) |
| --- | --- | --- | --- | --- | --- | --- | --- | --- |
| VASP | r2scan+rvv10 (spin) | 500 | Li4Sb4O12 | 10.848 | 10 | −224.69783 |  | 0.0241 |
| VASP | r2scan+rvv10 | 600 | Li4Sb4O12 | 10.734 | 8 | −224.71576 | 0.009 | 0.0071 |
| VASP | r2scan+rvv10 | 600 | Li4Sb4O12 | 10.734 | 24 | −224.71937 | 0.138 | 0.0096 |
| VASP | r2scan+rvv10 (spin) | 500 | Rb2Sb2O6 | 16.749 | 8 | −134.83339 |  | 0.0420 |
| VASP | r2scan+rvv10 | 600 | Rb2Sb2O6 | 16.376 | 5 | −134.85540 | 0.080 | 0.0120 |
| VASP | r2scan+rvv10 | 600 | Rb2Sb2O6 | 16.376 | 35 | −134.85615 | 0.088 | 0.0104 |
| VASP | r2scan+rvv10 (spin) | 500 | Rb4Sb8O22 | 15.872 | 6 | −451.38309 |  | 0.0727 |
| VASP | r2scan+rvv10 | 600 | Rb4Sb8O22 | 15.664 | 4 | −451.41830 | 0.104 | 0.0286 |
| VASP | r2scan+rvv10 | 600 | Rb4Sb8O22 | 15.664 | 17 | −451.42134 | 0.107 | 0.0163 |
| VASP | r2scan+rvv10 (spin) | 500 | Tl4Sb4O16 | 12.644 | 8 | −435.24542 |  | 0.0970 |
| VASP | r2scan+rvv10 | 600 | Tl4Sb4O16 | 12.521 | 8 | −435.26666 | 0.024 | 0.0085 |
| VASP | r2scan+rvv10 | 600 | Tl4Sb4O16 | 12.521 | 25 | −435.28038 | 0.013 | 0.0082 |
| VASP | r2scan+rvv10 (spin) | 500 | Tl2Sb2O6 | 18.069 | 8 | −204.62091 |  | 0.0564 |
| VASP | r2scan+rvv10 | 600 | Tl2Sb2O6 | 17.316 | 5 | −204.64824 | 0.068 | 0.0053 |
| VASP | r2scan+rvv10 | 600 | Tl2Sb2O6 | 17.316 | 35 | −204.64903 | 0.048 | 0.0064 |
| VASP | r2scan+rvv10 | 600 | O1H2 | 650.000 | 1 | −15.06425 | −0.002 | 0.0013 |
| VASP | r2scan+rvv10 | 600 | O1H2 | 650.000 | 1 | −15.06426 | −0.002 | 0.0012 |
| VASP | r2scan+rvv10 (spin) | 500 | H24O12 | 7.553 | 6 | −189.25167 |  | 0.1471 |
| VASP | r2scan+rvv10 | 600 | H24O12 | 7.623 | 6 | −189.36404 | 0.038 | 0.0119 |
| VASP | r2scan+rvv10 | 600 | H24O12 | 7.623 | 16 | −189.36406 | −0.232 | 0.0119 |
| VASP | r2scan+rvv10 (spin) | 500 | H24O12 | 7.799 | 6 | −189.14530 |  | 0.1302 |
| VASP | r2scan+rvv10 | 600 | H24O12 | 7.701 | 6 | −189.29033 | 0.054 | 0.0072 |
| VASP | r2scan+rvv10 | 600 | H24O12 | 7.701 | 18 | −189.29000 | −0.189 | 0.0077 |
| VASP | r2scan+rvv10 (spin) | 500 | H8O4 | 6.227 | 12 | −63.04217 |  | 0.1829 |
| VASP | r2scan+rvv10 | 600 | H8O4 | 6.064 | 12 | −63.09340 | 0.126 | 0.0226 |
| VASP | r2scan+rvv10 | 600 | H8O4 | 6.064 | 40 | −63.09294 | −0.169 | 0.0225 |
| VASP | r2scan+rvv10 (spin) | 500 | Ag4Sb4O12 | 13.680 | 3 | −269.12953 |  | 0.0133 |
| VASP | r2scan+rvv10 | 600 | Ag4Sb4O12 | 13.515 | 3 | −269.21688 | −0.019 | 0.0039 |
| VASP | r2scan+rvv10 | 600 | Ag4Sb4O12 | 13.515 | 8 | −269.22079 | 0.010 | 0.0029 |
| VASP | r2scan+rvv10 | 600 | Ag4Sb4O12 | 13.515 | 8 | −269.22079 | −0.011 | 0.0038 |
| VASP | r2scan+rvv10 (spin) | 500 | Rb2Sb2H8O10 | 11.768 | 14 | −198.77006 |  | 0.1945 |
| VASP | r2scan+rvv10 | 600 | Rb2Sb2H8O10 | 11.031 | 7 | −198.89809 | 0.014 | 0.0193 |
| VASP | r2scan+rvv10 | 600 | Rb2Sb2H8O10 | 11.031 | 51 | −198.89932 | −0.074 | 0.0177 |
